# More states and competing phases in DFT: AlCrGaAgBr8O

DFT here is VASP in r²SCAN+rVV10.

S23, as DFT relaxed it:
P-1; a 7.660, b 8.474, c 25.239, α 81.0, β 87.0, γ 69.5
Al 2i 0.567 0.276 0.878
Al 2i 0.118 0.154 0.627
Cr 2i 0.145 0.839 0.705
Cr 2i 0.523 0.590 0.797
Ga 2i 0.134 0.779 0.588
Ga 2i 0.560 0.654 0.913
Ag 2i 0.024 0.344 0.878
Ag 2i 0.679 0.078 0.618
Br 2i 0.534 0.854 0.831
Br 2i 0.852 0.865 0.543
Br 2i 0.402 0.686 0.541
Br 2i 0.495 0.706 0.700
Br 2i 0.860 0.595 0.943
Br 2i 0.118 0.586 0.668
Br 2i 0.172 0.716 0.802
Br 2i 0.314 0.734 0.970
Br 2i 0.340 0.233 0.576
Br 2i 0.180 0.120 0.720
Br 2i 0.863 0.476 0.784
Br 2i 0.348 0.194 0.930
Br 2i 0.832 0.346 0.600
Br 2i 0.805 0.960 0.716
Br 2i 0.494 0.306 0.786
Br 2i 0.860 0.084 0.899
O 2i 0.545 0.490 0.874
O 2i 0.135 0.942 0.630
Al has 4 Br/O at 1.74–2.38 Å; Cr has 6 Br/O at 1.97–2.57 Å; Ga has 4 Br/O at 1.86–2.43 Å; Ag has 4 Br at 2.61–2.87 Å.

The relaxation of S23 on the coarser k-mesh, printed by the script:
step   energy/eV  volume/Å³  force/(eV/Å)  pressure/GPa  cycles
   1  -712.86312   1508.157        0.1449         0.516      30
   2  -712.85258   1538.513         0.143         0.302      19
   3  -712.89464   1515.488        0.0186          0.01      15

VASP's OSZICAR for S23, on the final 3×3×1 k-mesh:
       N       E                     dE             d eps       ncg     rms          rms(c)
DAV:   1     0.638837268143E+04    0.63884E+04   -0.20648E+05  6255   0.167E+03
DAV:   2     0.450793234824E+03   -0.59376E+04   -0.56206E+04  8400   0.700E+02
DAV:   3    -0.697807922872E+03   -0.11486E+04   -0.10963E+04 10965   0.368E+02
DAV:   4    -0.847275294169E+03   -0.14947E+03   -0.14375E+03 11355   0.155E+02
DAV:   5    -0.863612641564E+03   -0.16337E+02   -0.15682E+02 11385   0.584E+01
DAV:   6    -0.866455827866E+03   -0.28432E+01   -0.27351E+01 11400   0.193E+01    0.504E+01
DAV:   7    -0.711608572836E+03    0.15485E+03   -0.14509E+02 10035   0.784E+01    0.228E+01
DAV:   8    -0.712481877436E+03   -0.87330E+00   -0.26748E+01 11025   0.223E+01    0.179E+01
DAV:   9    -0.712573911553E+03   -0.92034E-01   -0.52786E+00 11205   0.113E+01    0.118E+01
DAV:  10    -0.712666889531E+03   -0.92978E-01   -0.28480E+00 10980   0.851E+00    0.529E+00
DAV:  11    -0.712902339849E+03   -0.23545E+00   -0.11742E+00 10650   0.524E+00    0.228E+00
DAV:  12    -0.712919071980E+03   -0.16732E-01   -0.19421E-01 11220   0.256E+00    0.230E+00
DAV:  13    -0.712920322735E+03   -0.12508E-02   -0.25395E-02 11370   0.807E-01    0.300E+00
DAV:  14    -0.712912865028E+03    0.74577E-02   -0.93096E-02 10545   0.262E+00    0.116E+00
DAV:  15    -0.712918127185E+03   -0.52622E-02   -0.58568E-02 11280   0.786E-01    0.125E+00
DAV:  16    -0.712918592120E+03   -0.46494E-03   -0.64584E-03 11100   0.290E-01    0.162E+00
DAV:  17    -0.712918977267E+03   -0.38515E-03   -0.21833E-03 10470   0.171E-01    0.195E+00
DAV:  18    -0.712917436539E+03    0.15407E-02   -0.27909E-03 10695   0.373E-01    0.148E+00
DAV:  19    -0.712916950505E+03    0.48603E-03   -0.26495E-03 10920   0.195E-01    0.115E+00
DAV:  20    -0.712913158964E+03    0.37915E-02   -0.28775E-03 10590   0.364E-01    0.139E+00
DAV:  21    -0.712912286923E+03    0.87204E-03   -0.34868E-03 10470   0.320E-01    0.213E+00
DAV:  22    -0.712912956155E+03   -0.66923E-03   -0.10733E-03 10380   0.215E-01    0.173E+00
DAV:  23    -0.712913989364E+03   -0.10332E-02   -0.69411E-04 10605   0.151E-01    0.665E-01
DAV:  24    -0.712914674236E+03   -0.68487E-03   -0.10108E-03 10335   0.192E-01    0.460E-02
DAV:  25    -0.712914634005E+03    0.40231E-04   -0.50535E-04 10500   0.977E-02    0.514E-02
DAV:  26    -0.712914543881E+03    0.90124E-04   -0.31607E-05  5385   0.447E-02    0.105E-01
DAV:  27    -0.712914405410E+03    0.13847E-03   -0.25943E-05  5085   0.692E-02    0.219E-01
DAV:  28    -0.712914410129E+03   -0.47195E-05   -0.49415E-05  5460   0.622E-02
   1 F= -.71291441E+03 E0= -.71291441E+03  d E =-.124808E-36  mag=    12.0001

S93, as DFT relaxed it:
P-1; a 7.675, b 8.324, c 13.723, α 94.6, β 102.8, γ 111.6
Al 2i 0.251 0.693 0.742
Cr 2i 0.712 0.549 0.107
Ga 2i 0.792 0.724 0.329
Ag 2i 0.761 0.343 0.701
Br 2i 0.292 0.158 0.820
Br 2i 0.571 0.688 0.425
Br 2i 0.110 0.857 0.426
Br 2i 0.064 0.696 0.124
Br 2i 0.049 0.320 0.341
Br 2i 0.710 0.242 0.079
Br 2i 0.654 0.589 0.926
Br 2i 0.502 0.132 0.314
O 2i 0.251 0.484 0.751
Al has 4 Br/O at 1.75–2.39 Å; Cr has 6 Br/O at 1.96–2.57 Å; Ga has 4 Br/O at 1.85–2.40 Å; Ag has 4 Br at 2.58–2.88 Å.

The relaxation of S93 on the coarser k-mesh, printed by the script:
step   energy/eV  volume/Å³  force/(eV/Å)  pressure/GPa  cycles
   1  -356.33174    778.248        0.1501         0.502      30
   2  -356.32701    793.914        0.1487         0.286      20
   3  -356.34894    782.201        0.0156         0.004      15

VASP's OSZICAR for S93, on the final 4×3×2 k-mesh:
       N       E                     dE             d eps       ncg     rms          rms(c)
DAV:   1     0.314459255519E+04    0.31446E+04   -0.10325E+05  8928   0.164E+03
DAV:   2     0.221463115786E+03   -0.29231E+04   -0.27642E+04 11936   0.695E+02
DAV:   3    -0.352247418885E+03   -0.57371E+03   -0.54669E+03 15384   0.358E+02
DAV:   4    -0.424990910206E+03   -0.72743E+02   -0.69903E+02 15984   0.147E+02
DAV:   5    -0.432185593930E+03   -0.71947E+01   -0.69186E+01 15960   0.518E+01
DAV:   6    -0.433343143925E+03   -0.11575E+01   -0.11177E+01 16008   0.162E+01    0.357E+01
DAV:   7    -0.355802321980E+03    0.77541E+02   -0.75127E+01 14720   0.770E+01    0.161E+01
DAV:   8    -0.356183539651E+03   -0.38122E+00   -0.12948E+01 15744   0.214E+01    0.126E+01
DAV:   9    -0.356194353141E+03   -0.10813E-01   -0.30602E+00 15728   0.115E+01    0.808E+00
DAV:  10    -0.356255552566E+03   -0.61199E-01   -0.12271E+00 15576   0.741E+00    0.394E+00
DAV:  11    -0.356351157696E+03   -0.95605E-01   -0.51202E-01 14992   0.560E+00    0.143E+00
DAV:  12    -0.356363174588E+03   -0.12017E-01   -0.11231E-01 15384   0.240E+00    0.144E+00
DAV:  13    -0.356365164142E+03   -0.19896E-02   -0.12831E-02 16072   0.746E-01    0.191E+00
DAV:  14    -0.356359593967E+03    0.55702E-02   -0.31331E-02 15472   0.205E+00    0.115E+00
DAV:  15    -0.356361988922E+03   -0.23950E-02   -0.28426E-02 15104   0.691E-01    0.114E+00
DAV:  16    -0.356361840117E+03    0.14881E-03   -0.38990E-03 15776   0.343E-01    0.136E+00
DAV:  17    -0.356361386184E+03    0.45393E-03   -0.19434E-03 14944   0.368E-01    0.138E+00
DAV:  18    -0.356361414376E+03   -0.28191E-04   -0.38406E-03 14504   0.573E-01    0.118E+00
DAV:  19    -0.356361083577E+03    0.33080E-03   -0.10835E-03 15224   0.228E-01    0.942E-01
DAV:  20    -0.356360875587E+03    0.20799E-03   -0.66964E-04 14584   0.108E-01    0.828E-01
DAV:  21    -0.356360761630E+03    0.11396E-03   -0.23063E-04 14360   0.803E-02    0.735E-01
DAV:  22    -0.356360593257E+03    0.16837E-03   -0.15803E-04 12320   0.704E-02    0.554E-01
DAV:  23    -0.356360429826E+03    0.16343E-03   -0.11139E-04 11624   0.579E-02    0.387E-01
DAV:  24    -0.356360282703E+03    0.14712E-03   -0.10167E-04 11936   0.523E-02    0.262E-01
DAV:  25    -0.356360208217E+03    0.74486E-04   -0.35249E-05  8840   0.426E-02    0.193E-01
DAV:  26    -0.356360133813E+03    0.74404E-04   -0.30278E-05  8768   0.486E-02    0.139E-01
DAV:  27    -0.356360109358E+03    0.24456E-04   -0.27476E-05  8944   0.372E-02    0.119E-01
DAV:  28    -0.356360082880E+03    0.26477E-04   -0.75752E-06  7112   0.377E-02    0.871E-02
DAV:  29    -0.356360068361E+03    0.14519E-04   -0.53314E-06  7056   0.285E-02    0.685E-02
DAV:  30    -0.356360047320E+03    0.21040E-04   -0.45417E-06  7048   0.297E-02    0.431E-02
DAV:  31    -0.356360036856E+03    0.10464E-04   -0.42820E-06  7056   0.247E-02    0.315E-02
DAV:  32    -0.356360027841E+03    0.90157E-05   -0.40581E-06  7048   0.280E-02    0.215E-02
DAV:  33    -0.356360020151E+03    0.76897E-05   -0.38622E-06  7056   0.236E-02
   1 F= -.35636002E+03 E0= -.35636002E+03  d E =-.165824E-13  mag=     6.0000

S97, as DFT relaxed it:
P-1; a 8.840, b 13.512, c 14.199, α 105.8, β 100.3, γ 94.0
Al 2i 0.224 0.596 0.817
Al 2i 0.509 0.738 0.246
Cr 2i 0.119 0.602 0.604
Cr 2i 0.620 0.102 0.603
Ga 2i 0.017 0.235 0.245
Ga 2i 0.731 0.095 0.821
Ag 2i 0.592 0.161 0.201
Ag 2i 0.093 0.657 0.203
Br 2i 0.719 0.522 0.326
Br 2i 0.569 0.295 0.076
Br 2i 0.100 0.511 0.906
Br 2i 0.875 0.479 0.576
Br 2i 0.132 0.922 0.841
Br 2i 0.952 0.741 0.576
Br 2i 0.641 0.286 0.381
Br 2i 0.239 0.272 0.195
Br 2i 0.221 0.025 0.327
Br 2i 0.063 0.792 0.073
Br 2i 0.596 0.010 0.908
Br 2i 0.375 0.980 0.576
Br 2i 0.632 0.420 0.840
Br 2i 0.456 0.243 0.578
Br 2i 0.137 0.788 0.380
Br 2i 0.732 0.769 0.197
O 2i 0.892 0.341 0.255
O 2i 0.393 0.839 0.256
Al has 4 Br/O at 1.74–2.39 Å; Cr has 6 Br/O at 1.96–2.57 Å; Ga has 4 Br/O at 1.85–2.42 Å; Ag has 4 Br at 2.59–2.92 Å.

The relaxation of S97 on the coarser k-mesh, printed by the script:
step   energy/eV  volume/Å³  force/(eV/Å)  pressure/GPa  cycles
   1  -712.58547   1583.962        0.1564         0.487       7
   2  -712.57529   1615.839        0.1653         0.297      20
   3  -712.61893   1593.209         0.022         0.002      14

VASP's OSZICAR for S97, on the final 3×2×2 k-mesh:
       N       E                     dE             d eps       ncg     rms          rms(c)
DAV:   1     0.603406226534E+04    0.60341E+04   -0.20586E+05  9760   0.168E+03
DAV:   2     0.386671718920E+03   -0.56474E+04   -0.53572E+04 11290   0.622E+02
DAV:   3    -0.661675061267E+03   -0.10483E+04   -0.10039E+04 17170   0.379E+02
DAV:   4    -0.831945525007E+03   -0.17027E+03   -0.16431E+03 17820   0.217E+02
DAV:   5    -0.859017960175E+03   -0.27072E+02   -0.26087E+02 17920   0.958E+01
DAV:   6    -0.864936286767E+03   -0.59183E+01   -0.57113E+01 17920   0.400E+01    0.493E+01
DAV:   7    -0.711158262182E+03    0.15378E+03   -0.16972E+02 15890   0.802E+01    0.223E+01
DAV:   8    -0.712026954223E+03   -0.86869E+00   -0.32063E+01 17520   0.274E+01    0.176E+01
DAV:   9    -0.712255782208E+03   -0.22883E+00   -0.74777E+00 17660   0.157E+01    0.117E+01
DAV:  10    -0.712386834247E+03   -0.13105E+00   -0.33078E+00 17170   0.935E+00    0.560E+00
DAV:  11    -0.712611507867E+03   -0.22467E+00   -0.12942E+00 16750   0.662E+00    0.215E+00
DAV:  12    -0.712633469850E+03   -0.21962E-01   -0.23116E-01 17110   0.323E+00    0.199E+00
DAV:  13    -0.712636217899E+03   -0.27480E-02   -0.41183E-02 17790   0.103E+00    0.238E+00
DAV:  14    -0.712629787254E+03    0.64306E-02   -0.64079E-02 16630   0.224E+00    0.146E+00
DAV:  15    -0.712632740095E+03   -0.29528E-02   -0.37403E-02 17440   0.106E+00    0.153E+00
DAV:  16    -0.712633387455E+03   -0.64736E-03   -0.88283E-03 17780   0.417E-01    0.177E+00
DAV:  17    -0.712633403240E+03   -0.15786E-04   -0.36228E-03 16600   0.346E-01    0.176E+00
DAV:  18    -0.712632828801E+03    0.57444E-03   -0.35436E-03 17110   0.314E-01    0.140E+00
DAV:  19    -0.712632680664E+03    0.14814E-03   -0.26244E-03 16550   0.215E-01    0.128E+00
DAV:  20    -0.712632474157E+03    0.20651E-03   -0.14168E-03 16480   0.145E-01    0.127E+00
DAV:  21    -0.712632622468E+03   -0.14831E-03   -0.61736E-04 15560   0.104E-01    0.143E+00
DAV:  22    -0.712632290997E+03    0.33147E-03   -0.53279E-04 14450   0.898E-02    0.132E+00
DAV:  23    -0.712632020758E+03    0.27024E-03   -0.51020E-04 15060   0.973E-02    0.113E+00
DAV:  24    -0.712632003839E+03    0.16919E-04   -0.22713E-04 12980   0.665E-02    0.115E+00
DAV:  25    -0.712631838743E+03    0.16510E-03   -0.13555E-04  9580   0.590E-02    0.103E+00
DAV:  26    -0.712631708458E+03    0.13028E-03   -0.10037E-04  9400   0.464E-02    0.941E-01
DAV:  27    -0.712631318168E+03    0.39029E-03   -0.14373E-04 10260   0.640E-02    0.661E-01
DAV:  28    -0.712631163642E+03    0.15453E-03   -0.16469E-04 12050   0.547E-02    0.567E-01
DAV:  29    -0.712631143770E+03    0.19872E-04   -0.56587E-05  9400   0.526E-02    0.571E-01
DAV:  30    -0.712631134481E+03    0.92891E-05   -0.30056E-05  8440   0.379E-02
   1 F= -.71263113E+03 E0= -.71263113E+03  d E =-.444765E-81  mag=    11.9999

S106, as DFT relaxed it:
P-1; a 7.838, b 8.319, c 13.714, α 84.2, β 77.2, γ 66.2
Al 2i 0.500 0.729 0.247
Cr 2i 0.618 0.982 0.603
Ga 2i 0.505 0.864 0.821
Ag 2i 0.048 0.068 0.204
Br 2i 0.417 0.304 0.327
Br 2i 0.282 0.230 0.073
Br 2i 0.198 0.917 0.907
Br 2i 0.279 0.104 0.576
Br 2i 0.712 0.287 0.839
Br 2i 0.619 0.288 0.577
Br 2i 0.046 0.150 0.381
Br 2i 0.803 0.536 0.198
O 2i 0.475 0.946 0.256
Al has 4 Br/O at 1.75–2.39 Å; Cr has 6 Br/O at 1.97–2.57 Å; Ga has 4 Br/O at 1.85–2.40 Å; Ag has 4 Br at 2.59–2.90 Å.

The relaxation of S106 on the coarser k-mesh, printed by the script:
step   energy/eV  volume/Å³  force/(eV/Å)  pressure/GPa  cycles
   1  -356.25872    792.622        0.1594         0.492      29
   2  -356.25461    808.573         0.165         0.304      22
   3  -356.27711    797.698        0.0217        -0.006      17

VASP's OSZICAR for S106, on the final 4×3×2 k-mesh:
       N       E                     dE             d eps       ncg     rms          rms(c)
DAV:   1     0.313017731794E+04    0.31302E+04   -0.10261E+05  8872   0.163E+03
DAV:   2     0.219768397415E+03   -0.29104E+04   -0.27534E+04 12008   0.692E+02
DAV:   3    -0.351807885118E+03   -0.57158E+03   -0.54492E+03 15344   0.358E+02
DAV:   4    -0.424712268054E+03   -0.72904E+02   -0.70054E+02 15912   0.148E+02
DAV:   5    -0.432117691917E+03   -0.74054E+01   -0.70855E+01 15968   0.531E+01
DAV:   6    -0.433332051297E+03   -0.12144E+01   -0.11736E+01 15944   0.164E+01    0.358E+01
DAV:   7    -0.355745952767E+03    0.77586E+02   -0.73174E+01 14752   0.770E+01    0.161E+01
DAV:   8    -0.356146940101E+03   -0.40099E+00   -0.13154E+01 15816   0.216E+01    0.126E+01
DAV:   9    -0.356147573134E+03   -0.63303E-03   -0.28179E+00 15664   0.113E+01    0.815E+00
DAV:  10    -0.356184849293E+03   -0.37276E-01   -0.12702E+00 15624   0.775E+00    0.395E+00
DAV:  11    -0.356280285743E+03   -0.95436E-01   -0.53331E-01 15024   0.561E+00    0.147E+00
DAV:  12    -0.356292151486E+03   -0.11866E-01   -0.11969E-01 15416   0.246E+00    0.146E+00
DAV:  13    -0.356293949842E+03   -0.17984E-02   -0.13497E-02 16024   0.759E-01    0.192E+00
DAV:  14    -0.356288538635E+03    0.54112E-02   -0.29600E-02 15400   0.197E+00    0.116E+00
DAV:  15    -0.356290690849E+03   -0.21522E-02   -0.27915E-02 15024   0.717E-01    0.113E+00
DAV:  16    -0.356290568967E+03    0.12188E-03   -0.40514E-03 15816   0.369E-01    0.134E+00
DAV:  17    -0.356290070423E+03    0.49854E-03   -0.25758E-03 14680   0.484E-01    0.133E+00
DAV:  18    -0.356290303765E+03   -0.23334E-03   -0.42238E-03 15120   0.514E-01    0.111E+00
DAV:  19    -0.356289795030E+03    0.50873E-03   -0.10901E-03 14912   0.289E-01    0.887E-01
DAV:  20    -0.356289572337E+03    0.22269E-03   -0.87155E-04 15232   0.135E-01    0.772E-01
DAV:  21    -0.356289457591E+03    0.11475E-03   -0.24666E-04 13624   0.834E-02    0.663E-01
DAV:  22    -0.356289359648E+03    0.97943E-04   -0.14078E-04 12088   0.641E-02    0.575E-01
DAV:  23    -0.356289192853E+03    0.16680E-03   -0.99370E-05 10888   0.522E-02    0.420E-01
DAV:  24    -0.356289021088E+03    0.17176E-03   -0.91576E-05 10928   0.732E-02    0.217E-01
DAV:  25    -0.356288991668E+03    0.29420E-04   -0.57058E-05 10496   0.525E-02    0.203E-01
DAV:  26    -0.356288924484E+03    0.67185E-04   -0.22247E-05  8272   0.412E-02    0.154E-01
DAV:  27    -0.356288884159E+03    0.40324E-04   -0.26878E-05  8672   0.557E-02    0.128E-01
DAV:  28    -0.356288863358E+03    0.20802E-04   -0.23588E-05  8304   0.344E-02    0.109E-01
DAV:  29    -0.356288863779E+03   -0.42138E-06   -0.69791E-06  7056   0.402E-02
   1 F= -.35628886E+03 E0= -.35628886E+03  d E =-.575277E-11  mag=     6.0001

AlBr3, as DFT relaxed it:
C2/m; a 6.329, b 10.957, c 6.544, α 90.0, β 108.2, γ 90.0
Al 4g 0.500 0.333 0.000
Br 4i 0.219 0.000 0.233
Br 8j 0.249 0.177 0.770
Al has 6 Br at 2.50 Å.

The relaxation of AlBr3 on the coarser k-mesh, printed by the script:
step   energy/eV  volume/Å³  force/(eV/Å)  pressure/GPa  cycles
   1  -101.70436    227.678        0.0432        -0.844      10
   2  -101.72201    223.145        0.0426          -0.6      10
   3  -101.73638    215.376        0.0068        -0.054      10
   4  -101.73674    215.507        0.0036         0.015       8

VASP's OSZICAR for AlBr3, on the final 5×5×4 k-mesh:
       N       E                     dE             d eps       ncg     rms          rms(c)
DAV:   1    -0.101777571130E+03   -0.10178E+03   -0.12363E+00  2672   0.642E+00    0.168E+00
DAV:   2    -0.101739798156E+03    0.37773E-01   -0.97469E-02  3136   0.142E+00    0.131E+00
DAV:   3    -0.101738130816E+03    0.16673E-02   -0.43994E-02  3176   0.845E-01    0.860E-01
DAV:   4    -0.101738535481E+03   -0.40467E-03   -0.55895E-03  3176   0.369E-01    0.791E-02
DAV:   5    -0.101738261193E+03    0.27429E-03   -0.70641E-04  3088   0.144E-01    0.235E-02
DAV:   6    -0.101738294894E+03   -0.33702E-04   -0.11053E-04  3480   0.452E-02    0.676E-02
DAV:   7    -0.101738279887E+03    0.15008E-04   -0.77551E-06  2992   0.118E-02    0.319E-02
DAV:   8    -0.101738278153E+03    0.17336E-05   -0.66463E-07  2080   0.403E-03
   1 F= -.10173828E+03 E0= -.10173828E+03  d E =-.648085E-19
